# More states and competing phases in DFT: Y2Ta2Po

DFT here is VASP in r²SCAN+rVV10.

Y2Po, as DFT relaxed it:
Pnma; a 22.139, b 4.192, c 11.816, α 90.0, β 90.0, γ 90.0
Y 4c 0.392 0.250 0.156
Y 4c 0.341 0.250 0.466
Y 4c 0.229 0.250 0.747
Y 4c 0.035 0.250 0.115
Y 4c 0.143 0.250 0.428
Y 4c 0.987 0.250 0.608
Po 4c 0.072 0.250 0.850
Po 4c 0.373 0.250 0.723
Po 4c 0.261 0.250 0.032
Y has 11 to 15 neighbours at 3.11–4.22 Å; Po has 7 to 9 neighbours at 3.11–3.70 Å.

The relaxation of Y2Po on the coarser k-mesh, printed by the script:
step    energy/eV  volume/Å³  force/(eV/Å)  pressure/GPa  cycles
   1  -1216.80465    1126.16        0.1676        -1.273      16
   2  -1216.88731   1103.787        0.1708        -0.188      13
   3  -1216.77808   1096.137        0.3327         0.288      13
   4  -1216.87058   1095.399        0.3126         0.186      13
   5  -1216.83575   1101.927        0.3409        -0.144      12
   6  -1216.86913   1095.451        0.2771         0.146      13
   7  -1216.93845   1097.184        0.2606        -0.003      13
   8  -1216.88489   1098.654        0.2328        -0.011      13
   9   -1216.9584   1095.458        0.2367         0.105      13
  10  -1216.97303   1100.273          0.17        -0.148      12
  11  -1217.00301   1096.812        0.1208        -0.001      13
  12  -1217.00219   1096.429        0.1408         0.013      13
  13  -1217.00651   1096.738        0.0677        -0.011      13
  14  -1217.00732   1096.822        0.0598        -0.013      13
  15   -1217.0109   1096.649        0.0337        -0.012      14

VASP's OSZICAR for Y2Po, on the final 8×3×2 k-mesh:
       N       E                     dE             d eps       ncg     rms          rms(c)
DAV:   1    -0.122383672647E+04   -0.12238E+04   -0.30171E+01 17235   0.157E+01    0.244E+01
DAV:   2    -0.122048814909E+04    0.33486E+01   -0.39258E+01 18930   0.975E+00    0.277E+01
DAV:   3    -0.121688668271E+04    0.36015E+01   -0.12916E+01 18480   0.687E+00    0.950E+00
DAV:   4    -0.121718025939E+04   -0.29358E+00   -0.11366E+00 17970   0.222E+00    0.999E+00
DAV:   5    -0.121718785316E+04   -0.75938E-02   -0.98928E-02 21735   0.655E-01    0.934E+00
DAV:   6    -0.121713486412E+04    0.52989E-01   -0.63719E-02 18675   0.480E-01    0.830E+00
DAV:   7    -0.121710453794E+04    0.30326E-01   -0.28246E-01 17835   0.117E+00    0.642E+00
DAV:   8    -0.121710934657E+04   -0.48086E-02   -0.98844E-02 16815   0.710E-01    0.437E+00
DAV:   9    -0.121710298057E+04    0.63660E-02   -0.16844E-02 19575   0.344E-01    0.307E+00
DAV:  10    -0.121710030369E+04    0.26769E-02   -0.58393E-03 17520   0.219E-01    0.172E+00
DAV:  11    -0.121709778746E+04    0.25162E-02   -0.38483E-03 17715   0.172E-01    0.795E-01
DAV:  12    -0.121709718228E+04    0.60518E-03   -0.13312E-03 18870   0.105E-01    0.699E-01
DAV:  13    -0.121709648711E+04    0.69518E-03   -0.67641E-04 18645   0.610E-02    0.509E-01
DAV:  14    -0.121709591016E+04    0.57695E-03   -0.14803E-03 17595   0.101E-01    0.640E-01
DAV:  15    -0.121709592790E+04   -0.17743E-04   -0.34204E-04 17250   0.493E-02    0.600E-01
DAV:  16    -0.121709591195E+04    0.15949E-04   -0.32436E-05 10875   0.183E-02    0.503E-01
DAV:  17    -0.121709582061E+04    0.91343E-04   -0.38754E-04 15795   0.394E-02    0.147E-01
DAV:  18    -0.121709583550E+04   -0.14890E-04   -0.57262E-05 12720   0.235E-02    0.113E-01
DAV:  19    -0.121709584473E+04   -0.92332E-05   -0.96175E-06  7905   0.196E-02
   1 F= -.12170958E+04 E0= -.12170016E+04  d E =-.188391E+00

Y3Po, as DFT relaxed it:
Cmcm; a 4.025, b 12.319, c 9.946, α 90.0, β 90.0, γ 90.0
Y 4c 0.000 0.444 0.250
Y 8f 0.000 0.134 0.463
Po 4c 0.500 0.236 0.250
Y has 12 or 13 neighbours at 3.18–4.03 Å; Po has 9 neighbours at 3.18–3.60 Å.

The relaxation of Y3Po on the coarser k-mesh, printed by the script:
step   energy/eV  volume/Å³  force/(eV/Å)  pressure/GPa  cycles
   1  -242.90937    250.535        0.1808        -0.941      15
   2  -242.91214     245.55        0.2261         0.028      10
   3  -242.91955    243.889        0.1981         0.704      11
   4  -242.88478     247.61         0.184         0.048      10
   5  -242.90801    247.613        0.3547        -0.181      11
   6  -242.92919    249.285        0.0909        -0.637      11
   7  -242.93775    246.165        0.1027         0.127      11
   8  -242.94126    246.566         0.027         0.007      12
   9  -242.94179    246.584         0.023         0.002      12
  10  -242.94191    246.605        0.0031             0      13

VASP's OSZICAR for Y3Po, on the final 9×6×4 k-mesh:
       N       E                     dE             d eps       ncg     rms          rms(c)
DAV:   1    -0.242915732262E+03   -0.24292E+03   -0.24033E+00 13224   0.113E+01    0.200E+00
DAV:   2    -0.242937446182E+03   -0.21714E-01   -0.25947E-01 19248   0.283E+00    0.258E+00
DAV:   3    -0.242939928313E+03   -0.24821E-02   -0.65841E-03 17200   0.424E-01    0.295E+00
DAV:   4    -0.242934473894E+03    0.54544E-02   -0.72842E-02 15328   0.115E+00    0.661E-01
DAV:   5    -0.242935019433E+03   -0.54554E-03   -0.44096E-03 15232   0.292E-01    0.560E-01
DAV:   6    -0.242934843744E+03    0.17569E-03   -0.80027E-04 16392   0.185E-01    0.342E-01
DAV:   7    -0.242934846799E+03   -0.30556E-05   -0.33477E-04 14584   0.788E-02    0.739E-02
DAV:   8    -0.242934864592E+03   -0.17793E-04   -0.37057E-05 14832   0.350E-02    0.641E-02
DAV:   9    -0.242934870924E+03   -0.63311E-05   -0.41589E-06  7072   0.135E-02    0.471E-02
DAV:  10    -0.242934875898E+03   -0.49740E-05   -0.10503E-05 10512   0.216E-02    0.215E-02
DAV:  11    -0.242934875684E+03    0.21356E-06   -0.12839E-06  6800   0.132E-02
   1 F= -.24293488E+03 E0= -.24291378E+03  d E =-.421975E-01

Y3Po4, as DFT relaxed it:
Pbam; a 7.325, b 15.312, c 4.435, α 90.0, β 90.0, γ 90.0
Y 2a 0.000 0.000 0.000
Y 4h 0.985 0.246 0.500
Po 4g 0.729 0.161 0.000
Po 4h 0.249 0.082 0.500
Y has 6 or 8 neighbours at 3.14–3.66 Å; Po has 4 or 5 neighbours at 3.14–3.19 Å.

The relaxation of Y3Po4 on the coarser k-mesh, printed by the script:
step   energy/eV  volume/Å³  force/(eV/Å)  pressure/GPa  cycles
   1  -609.55969    510.012        0.1798        -0.819      12
   2  -609.58935    499.861        0.1338        -0.038      11
   3  -609.54581    494.033        0.2789        -0.313      11
   4  -609.59376    496.035        0.2355         0.244      12
   5  -609.53708     492.03        0.3986         0.541      10
   6   -609.5966    502.911        0.2008         -0.52      13
   7  -609.60886    495.718        0.1121         0.179      10
   8  -609.60708    496.316        0.1068         0.056      12
   9  -609.61787     498.39         0.044         0.013      10
  10  -609.61966     497.76        0.0338        -0.091      10
  11  -609.62081    497.377         0.009         0.025      12

VASP's OSZICAR for Y3Po4, on the final 8×5×2 k-mesh:
       N       E                     dE             d eps       ncg     rms          rms(c)
DAV:   1    -0.609661834233E+03   -0.60966E+03   -0.50335E+00 11528   0.143E+01    0.192E+00
DAV:   2    -0.609597535042E+03    0.64299E-01   -0.54478E-01 13664   0.413E+00    0.109E+00
DAV:   3    -0.609591862309E+03    0.56727E-02   -0.10709E-01 13656   0.119E+00    0.142E+00
DAV:   4    -0.609594110283E+03   -0.22480E-02   -0.58022E-03 12952   0.458E-01    0.114E+00
DAV:   5    -0.609593491179E+03    0.61910E-03   -0.18436E-02 10736   0.770E-01    0.657E-01
DAV:   6    -0.609593413255E+03    0.77924E-04   -0.20699E-03 11944   0.174E-01    0.247E-01
DAV:   7    -0.609593419802E+03   -0.65472E-05   -0.15445E-04 10384   0.713E-02    0.121E-01
DAV:   8    -0.609593425170E+03   -0.53678E-05   -0.70106E-05 10560   0.449E-02    0.225E-02
DAV:   9    -0.609593422937E+03    0.22335E-05   -0.59089E-06  5680   0.225E-02
   1 F= -.60959342E+03 E0= -.60958016E+03  d E =-.265242E-01

Y3Po2, as DFT relaxed it:
Pnma; a 12.259, b 4.198, c 11.839, α 90.0, β 90.0, γ 90.0
Y 4c 0.039 0.250 0.621
Y 4c 0.122 0.750 0.074
Y 4c 0.201 0.250 0.299
Po 4c 0.960 0.250 0.177
Po 4c 0.200 0.750 0.508
Y has 12 to 16 neighbours at 3.13–4.35 Å; Po has 7 or 8 neighbours at 3.13–3.66 Å.

The relaxation of Y3Po2 on the coarser k-mesh, printed by the script:
step   energy/eV  volume/Å³  force/(eV/Å)  pressure/GPa  cycles
   1  -730.72382    622.428        0.1911        -1.221       9
   2   -730.7423     610.06        0.2725        -0.069      11
   3  -730.76272    604.752        0.2053          0.42      11
   4  -730.67225    602.998        0.5038          0.72      12
   5  -730.77779    613.106         0.199        -0.308      11
   6  -730.75743    613.532        0.2326        -0.437      12
   7  -730.81763    608.438        0.0931         0.055      11
   8   -730.7964    608.094        0.1709         0.088      11
   9  -730.81674    609.164        0.0806        -0.043      12
  10  -730.82087    609.105        0.0733        -0.015      11
  11  -730.82266    609.482        0.0444        -0.062      12
  12  -730.82343     608.42        0.0207         0.081      13
  13  -730.82369    609.292        0.0204        -0.034      13
  14  -730.82388    609.262        0.0117        -0.018      12

VASP's OSZICAR for Y3Po2, on the final 8×3×3 k-mesh:
       N       E                     dE             d eps       ncg     rms          rms(c)
DAV:   1    -0.730810225796E+03   -0.73081E+03   -0.56916E+00  9416   0.127E+01    0.191E+00
DAV:   2    -0.730875443769E+03   -0.65218E-01   -0.66636E-01 12344   0.270E+00    0.241E+00
DAV:   3    -0.730872672336E+03    0.27714E-02   -0.22261E-02 11968   0.776E-01    0.232E+00
DAV:   4    -0.730872349671E+03    0.32267E-03   -0.38064E-03 11448   0.247E-01    0.168E+00
DAV:   5    -0.730869329382E+03    0.30203E-02   -0.48820E-02  9944   0.639E-01    0.680E-01
DAV:   6    -0.730869933620E+03   -0.60424E-03   -0.72017E-03 11352   0.233E-01    0.200E-01
DAV:   7    -0.730869936412E+03   -0.27924E-05   -0.31370E-04 10608   0.850E-02    0.128E-01
DAV:   8    -0.730869860840E+03    0.75573E-04   -0.24319E-04  9752   0.735E-02    0.118E-01
DAV:   9    -0.730869837103E+03    0.23737E-04   -0.97392E-05  7976   0.470E-02    0.417E-02
DAV:  10    -0.730869836248E+03    0.85425E-06   -0.17155E-05  5584   0.231E-02
   1 F= -.73086984E+03 E0= -.73085134E+03  d E =-.369945E-01
